# Local structure and the atoms' vibrations: YbTi6CoSbAuF36, polymorph F2

The nominal charges in YbTi6CoSbAuF36 are Yb +3, Ti +4, Co +3, Sb +3, Au +3 and F -1.

Local structure and the atoms' vibrations of polymorph F2: near contacts, from the learned potential's harmonic phonons
Polymorph F2's values are those of ordering F2-1 (P1, 46 atoms) alone. It stands for 100% of the weight at 300 K, which is its own and that of any other orderings that weren't calculated and are assigned to it. It is periodic, so disorder among the sites isn't included.
| Pair | Contacts in the primitive cell | Mean length (Å) | Static variance (Å²) | Thermal σ² at 20 K (Å²) | At 300 K | Range of lengths (Å) | Range of σ² at 300 K |
| --- | --- | --- | --- | --- | --- | --- | --- |
| Ti–F | 36 | 1.875 | 0.0092 | 0.0023 | 0.0030 | 1.713 to 2.085 | 0.0016 to 0.0066 |
| Co–F | 6 | 2.023 | 0.0009 | 0.0030 | 0.0054 | 1.986 to 2.081 | 0.0046 to 0.0071 |
| Sb–F | 6 | 1.888 | 0.0031 | 0.0017 | 0.0020 | 1.836 to 1.965 | 0.0015 to 0.0027 |
| Yb–F from 2.16 Å | 7 | 2.204 | 0.0015 | 0.0027 | 0.0052 | 2.157 to 2.264 | 0.0044 to 0.0068 |
| Yb–F from 2.85 Å | 1 | 2.851 | 0.0000 | 0.0069 | 0.0458 | 2.851 to 2.851 | 0.0458 to 0.0458 |
| Au–F from 2.06 Å | 4 | 2.111 | 0.0017 | 0.0025 | 0.0045 | 2.063 to 2.168 | 0.0035 to 0.0058 |
| Au–F from 2.61 Å | 2 | 2.649 | 0.0013 | 0.0049 | 0.0191 | 2.613 to 2.685 | 0.0156 to 0.0227 |

The atoms' vibrations in F2, where β is the reduced partition function ratio for a nominal isotope one unit heavier than the element's mean mass
| Element | Kinetic energy at 300 K (meV) | Mean force constant (N/m) | 1000 ln β per mass unit at 300 K | At 600 K |
| --- | --- | --- | --- | --- |
| F | 48.07 | 157 | 17.97 | 4.88 |
| Ti | 51.64 | 557 | 10.18 | 2.80 |
| Co | 43.05 | 208 | 2.76 | 0.71 |
| Sb | 46.56 | 858 | 2.45 | 0.67 |
| Yb | 40.65 | 266 | 0.42 | 0.11 |
| Au | 40.17 | 227 | 0.27 | 0.07 |

Limits and warnings
The motion is harmonic, so the peaks are symmetric. These values have no error bar of their own.
For these phonons DFT's structure of F2 was relaxed afresh in the learned potential, which changed it by 3.1% in volume and up to 0.32 Å in an atom's place. The phonons are those of the result, which can differ from the search's structure too.
With the force constants interpolated between the supercell's own wave vectors, F2 has imaginary modes down to 0.13i THz, which are left out of any sum that meets them. At q = (0, 0, 1/6) in the conventional cell's reciprocal axes, interpolation gives 0.13i THz, and a supercell that holds that wave vector gives 0.20 THz. So that mode is an artefact of the interpolation.
The potential has no spins, so magnetic order, its heat capacity and its coupling to the lattice are left out.
In F2 73% of the rms force at 600 K isn't harmonic, so its values at that temperature and above are rough.
No separate long-range electric term is added to the phonons, so the splitting of longitudinal from transverse optical modes is missing at Γ and rough near it.

Wall time and hardware
The phonons, the pair distributions and the neutron spectra together, in the learned potential, for F2 (46 atoms in the cell): 77 s on one H100 and 20 CPU cores, both shared with up to five other calculations.
